# A search for the first reaction for S99: Fr3Pd5

Its self-consistent runs, the preliminary ones and those for corrections included. Energies and band edges depend on the cutoff and k-points, and different programs and functionals share no zero
| Program | Functional | Cutoff (eV) | Cell | Å³/atom | k-points | Energy (eV) | Pressure (GPa) | Largest force (eV/Å) |
| --- | --- | --- | --- | --- | --- | --- | --- | --- |
| VASP | r2scan+rvv10 (spin) | 500 | Fr2Pd3 | 39.167 | 12 | −187.03340 |  | 0.0529 |
| VASP | r2scan+rvv10 | 600 | Fr2Pd3 | 34.993 | 18 | −187.04615 | 0.001 | 0.0167 |
| VASP | r2scan+rvv10 | 600 | Fr2Pd3 | 35.082 | 18 | −187.02482 | −0.026 | 0.0199 |
| VASP | r2scan+rvv10 (spin) | 500 | Fr2Pd3 | 35.082 | 43 | −187.02520 |  | 0.0616 |
| VASP | r2scan+rvv10 | 500 | Fr2Pd3 | 35.082 | 43 | −187.02520 |  | 0.0602 |
| VASP | r2scan+rvv10 | 600 | Fr2Pd3 | 35.082 | 82 | −187.09971 | −0.124 | 0.0605 |
| VASP | r2scan+rvv10 | 600 | O1H2 | 650.000 | 1 | −15.06425 | −0.002 | 0.0013 |
| VASP | r2scan+rvv10 | 600 | O1H2 | 650.000 | 1 | −15.06427 | −0.002 | 0.0012 |
| VASP | r2scan+rvv10 (spin) | 500 | H24O12 | 7.553 | 6 | −189.25167 |  | 0.1471 |
| VASP | r2scan+rvv10 | 600 | H24O12 | 7.623 | 6 | −189.36414 | 0.038 | 0.0126 |
| VASP | r2scan+rvv10 | 600 | H24O12 | 7.623 | 16 | −189.36403 | −0.232 | 0.0126 |
| VASP | r2scan+rvv10 (spin) | 500 | H24O12 | 7.799 | 6 | −189.14530 |  | 0.1302 |
| VASP | r2scan+rvv10 | 600 | H24O12 | 7.701 | 6 | −189.29033 | 0.054 | 0.0072 |
| VASP | r2scan+rvv10 | 600 | H24O12 | 7.701 | 18 | −189.29000 | −0.189 | 0.0077 |
| VASP | r2scan+rvv10 (spin) | 500 | H8O4 | 6.227 | 12 | −63.04217 |  | 0.1829 |
| VASP | r2scan+rvv10 | 600 | H8O4 | 6.065 | 12 | −63.09342 | 0.128 | 0.0228 |
| VASP | r2scan+rvv10 | 600 | H8O4 | 6.065 | 40 | −63.09322 | −0.156 | 0.0229 |
| VASP | r2scan+rvv10 (spin) | 500 | Fr2H2O2 | 19.506 | 12 | −150.56443 |  | 0.8502 |
| VASP | r2scan+rvv10 | 600 | Fr2H2O2 | 19.176 | 12 | −150.59660 | −0.006 | 0.0231 |
| VASP | r2scan+rvv10 | 600 | Fr2H2O2 | 19.176 | 42 | −150.59786 | −0.071 | 0.0237 |
| VASP | r2scan+rvv10 (spin) | 500 | Fr2H2Pd2 | 27.437 | 12 | −174.22574 |  | 0.3155 |
| VASP | r2scan+rvv10 | 600 | Fr2H2Pd2 | 26.649 | 8 | −174.28042 | −0.022 | 0.0105 |
| VASP | r2scan+rvv10 | 600 | Fr2H2Pd2 | 26.649 | 32 | −174.28496 | −0.039 | 0.0235 |
| VASP | r2scan+rvv10 (spin) | 500 | Fr2H2O2 | 19.417 | 16 | −150.55576 |  | 0.8340 |
| VASP | r2scan+rvv10 | 600 | Fr2H2O2 | 19.168 | 11 | −150.59339 | −0.011 | 0.0325 |
| VASP | r2scan+rvv10 | 600 | Fr2H2O2 | 19.168 | 56 | −150.59775 | −0.080 | 0.0317 |
| VASP | r2scan+rvv10 (spin) | 500 | Fr21O3 | 101.151 | 4 | −1327.85092 |  | 0.1559 |
| VASP | r2scan+rvv10 | 600 | Fr21O3 | 86.860 | 4 | −1327.84016 | −0.007 | 0.0406 |
| VASP | r2scan+rvv10 | 600 | Fr21O3 | 86.860 | 9 | −1327.92864 | 0.003 | 0.0501 |
| VASP | r2scan+rvv10 (spin) | 500 | Fr4H4O4 | 19.490 | 10 | −301.12228 |  | 0.8266 |
| VASP | r2scan+rvv10 | 600 | Fr4H4O4 | 19.116 | 6 | −301.18016 | 0.046 | 0.0165 |
| VASP | r2scan+rvv10 | 600 | Fr4H4O4 | 19.116 | 33 | −301.18909 | −0.021 | 0.0152 |
| VASP | r2scan+rvv10 (spin) | 500 | Fr2H4Pd2 | 23.192 | 12 | −181.78599 |  | 0.2578 |
| VASP | r2scan+rvv10 | 600 | Fr2H4Pd2 | 22.583 | 16 | −181.92830 | −0.022 | 0.0057 |
| VASP | r2scan+rvv10 | 600 | Fr2H4Pd2 | 22.583 | 58 | −181.92145 | −0.102 | 0.0110 |
| VASP | r2scan+rvv10 (spin) | 500 | Fr6O2 | 70.805 | 4 | −389.64771 |  | 0.1524 |
| VASP | r2scan+rvv10 (spin) | 600 | Fr6O2 | 58.568 | 6 | −389.88180 | −0.002 | 0.0016 |
| VASP | r2scan+rvv10 (spin) | 600 | Fr6O2 | 58.631 | 6 | −389.88180 | −0.006 | 0.0014 |
| VASP | r2scan+rvv10 (spin) | 600 | Fr6O2 | 58.841 | 6 | −389.88180 | −0.009 | 0.0036 |
| VASP | r2scan+rvv10 | 500 | Fr6O2 | 58.841 | 12 | −389.88439 |  | 0.0059 |
| VASP | r2scan+rvv10 (spin) | 500 | Fr6O2 | 58.841 | 12 | −389.88440 |  | 0.0069 |
| VASP | r2scan+rvv10 (spin) | 600 | Fr6O2 | 58.841 | 20 | −389.86709 | −0.028 | 0.0125 |
| VASP | r2scan+rvv10 (spin) | 500 | Fr44O12 | 77.233 | 2 | −2834.24591 |  | 0.1531 |
| VASP | r2scan+rvv10 (spin) | 500 | Fr18O4 | 81.388 | 3 | −1151.24124 |  | 0.1087 |
| VASP | r2scan+rvv10 (spin) | 600 | Fr18O4 | 71.676 | 4 | −1151.28393 | −0.007 | 0.0336 |
| VASP | r2scan+rvv10 (spin) | 600 | Fr18O4 | 71.751 | 4 | −1151.28414 | −0.007 | 0.0303 |
| VASP | r2scan+rvv10 | 600 | Fr18O4 | 71.751 | 15 | −1151.26047 | 0.005 | 0.0336 |
| VASP | r2scan+rvv10 (spin) | 500 | Fr24O4 | 91.914 | 2 | −1522.86013 |  | 0.1016 |
| VASP | r2scan+rvv10 (spin) | 600 | Fr24O4 | 79.999 | 3 | −1522.78389 | −0.009 | 0.0410 |
| VASP | r2scan+rvv10 | 600 | Fr24O4 | 79.999 | 10 | −1522.65238 | 0.016 | 0.0331 |
| VASP | r2scan+rvv10 (spin) | 500 | Fr2O1 | 36.724 | 8 | −132.99464 |  | 0.0525 |
| VASP | r2scan+rvv10 | 600 | Fr2O1 | 34.654 | 8 | −133.01990 | 0.051 | 0.0056 |
| VASP | r2scan+rvv10 | 600 | Fr2O1 | 34.654 | 28 | −133.02119 | 0.048 | 0.0076 |
| VASP | r2scan+rvv10 (spin) | 500 | Fr3H3O2 | 23.044 | 9 | −216.09532 |  | 0.8732 |
| VASP | r2scan+rvv10 | 600 | Fr3H3O2 | 22.556 | 9 | −216.13599 | 0.020 | 0.0281 |
| VASP | r2scan+rvv10 | 600 | Fr3H3O2 | 22.556 | 39 | −216.13698 | −0.026 | 0.0268 |
| VASP | r2scan+rvv10 (spin) | 500 | Fr2O1 | 36.915 | 12 | −132.99445 |  | 0.0085 |
| VASP | r2scan+rvv10 | 600 | Fr2O1 | 35.047 | 12 | −133.01317 | 0.004 | 0.0024 |
| VASP | r2scan+rvv10 | 600 | Fr2O1 | 35.047 | 31 | −133.01569 | −0.015 | 0.0032 |
